# A comparison of methods: Na3LiGa2Cu3Ag3I12 (part 2 of 2)

The nominal charges in Na3LiGa2Cu3Ag3I12 are Na +1, Li +1, Ga +1, Cu +1, Ag +1 and I -1.

VASP's OUTCAR for GaCuI4, relaxed in r2SCAN+rVV10
  FREE ENERGIE OF THE ION-ELECTRON SYSTEM (eV)
  ---------------------------------------------------
  free  energy   TOTEN  =      -121.61058420 eV
  energy  without entropy=     -121.61058420  energy(sigma->0) =     -121.61058420
  in kB      -1.58863    -1.58863    -1.67120    -0.00003     0.00000     0.00000
  external pressure =       -1.62 kB  Pullay stress =        0.00 kB
 VOLUME and BASIS-vectors are now :
 -----------------------------------------------------------------------------
  energy-cutoff  :      600.00
  volume of cell :      212.56
      direct lattice vectors                 reciprocal lattice vectors
     0.000000000 -6.086640228  0.000000000    -0.000000000 -0.164294251  0.087144645
    -6.086640228  0.000000000 -0.000000000    -0.164294251 -0.000000000 -0.087144645
     3.043320114 -3.043320114 -5.737587193     0.000000000  0.000000000 -0.174289290
  length of vectors
     6.086640228  6.086640228  7.172412525     0.185975241  0.185975241  0.174289290

VASP's OUTCAR for Cu, relaxed in r2SCAN+D3(BJ)
  FREE ENERGIE OF THE ION-ELECTRON SYSTEM (eV)
  ---------------------------------------------------
  free  energy   TOTEN  =       -11.14445725 eV
  energy  without entropy=      -11.14296166  energy(sigma->0) =      -11.14370945
 Edisp (eV)   -0.29137
  in kB     -13.86825   -13.86825   -13.86825    -0.00000     0.00000     0.00000
  external pressure =      -13.87 kB  Pullay stress =        0.00 kB
 VOLUME and BASIS-vectors are now :
 -----------------------------------------------------------------------------
  energy-cutoff  :      600.00
  volume of cell :       11.13
      direct lattice vectors                 reciprocal lattice vectors
    -0.000000000  1.771993794  1.771993794    -0.282168031  0.282168031  0.282168031
     1.771993794 -0.000000000  1.771993794     0.282168031 -0.282168031  0.282168031
     1.771993794  1.771993794 -0.000000000     0.282168031  0.282168031 -0.282168031
  length of vectors
     2.505977656  2.505977656  2.505977656     0.488729366  0.488729366  0.488729366

VASP's OUTCAR for Cu, relaxed in r2SCAN+D4
  FREE ENERGIE OF THE ION-ELECTRON SYSTEM (eV)
  ---------------------------------------------------
  free  energy   TOTEN  =       -11.05715427 eV
  energy  without entropy=      -11.05565161  energy(sigma->0) =      -11.05640294
  Edisp (eV):   -0.20130
  in kB     -15.65934   -15.65934   -15.65934    -0.00000     0.00000     0.00000
  external pressure =      -15.66 kB  Pullay stress =        0.00 kB
 VOLUME and BASIS-vectors are now :
 -----------------------------------------------------------------------------
  energy-cutoff  :      600.00
  volume of cell :       11.26
      direct lattice vectors                 reciprocal lattice vectors
     0.000000000  1.779122977  1.779122977    -0.281037346  0.281037346  0.281037346
     1.779122977  0.000000000  1.779122977     0.281037346 -0.281037346  0.281037346
     1.779122977  1.779122977  0.000000000     0.281037346  0.281037346 -0.281037346
  length of vectors
     2.516059844  2.516059844  2.516059844     0.486770962  0.486770962  0.486770962

VASP's OUTCAR for Cu, relaxed in r2SCAN+rVV10
  FREE ENERGIE OF THE ION-ELECTRON SYSTEM (eV)
  ---------------------------------------------------
  free  energy   TOTEN  =       -10.54702592 eV
  energy  without entropy=      -10.54551781  energy(sigma->0) =      -10.54627187
  in kB     -15.58932   -15.58932   -15.58932    -0.00000     0.00000     0.00000
  external pressure =      -15.59 kB  Pullay stress =        0.00 kB
 VOLUME and BASIS-vectors are now :
 -----------------------------------------------------------------------------
  energy-cutoff  :      600.00
  volume of cell :       11.29
      direct lattice vectors                 reciprocal lattice vectors
     0.000000000  1.780353168  1.780353168    -0.280843155  0.280843155  0.280843155
     1.780353168  0.000000000  1.780353168     0.280843155 -0.280843155  0.280843155
     1.780353168  1.780353168 -0.000000000     0.280843155  0.280843155 -0.280843155
  length of vectors
     2.517799596  2.517799596  2.517799596     0.486434613  0.486434613  0.486434613

VASP's OUTCAR for Ag, relaxed in r2SCAN+D3(BJ)
  FREE ENERGIE OF THE ION-ELECTRON SYSTEM (eV)
  ---------------------------------------------------
  free  energy   TOTEN  =       -19.54610202 eV
  energy  without entropy=      -19.54454098  energy(sigma->0) =      -19.54532150
 Edisp (eV)   -0.28274
  in kB      -8.78462    -8.78462    -8.78462    -0.00000     0.00000    -0.00000
  external pressure =       -8.78 kB  Pullay stress =        0.00 kB
 VOLUME and BASIS-vectors are now :
 -----------------------------------------------------------------------------
  energy-cutoff  :      600.00
  volume of cell :       16.85
      direct lattice vectors                 reciprocal lattice vectors
     0.000000000  2.034704187  2.034704187    -0.245735967  0.245735967  0.245735967
     2.034704187 -0.000000000  2.034704187     0.245735967 -0.245735967  0.245735967
     2.034704187  2.034704187 -0.000000000     0.245735967  0.245735967 -0.245735967
  length of vectors
     2.877506256  2.877506256  2.877506256     0.425627179  0.425627179  0.425627179

VASP's OUTCAR for Ag, relaxed in r2SCAN+D4
  FREE ENERGIE OF THE ION-ELECTRON SYSTEM (eV)
  ---------------------------------------------------
  free  energy   TOTEN  =       -19.46258950 eV
  energy  without entropy=      -19.46094642  energy(sigma->0) =      -19.46176796
  Edisp (eV):   -0.19684
  in kB      -8.58001    -8.58001    -8.58001     0.00000     0.00000    -0.00000
  external pressure =       -8.58 kB  Pullay stress =        0.00 kB
 VOLUME and BASIS-vectors are now :
 -----------------------------------------------------------------------------
  energy-cutoff  :      600.00
  volume of cell :       17.01
      direct lattice vectors                 reciprocal lattice vectors
    -0.000000000  2.041269701  2.041269701    -0.244945584  0.244945584  0.244945584
     2.041269701 -0.000000000  2.041269701     0.244945584 -0.244945584  0.244945584
     2.041269701  2.041269701 -0.000000000     0.244945584  0.244945584 -0.244945584
  length of vectors
     2.886791296  2.886791296  2.886791296     0.424258197  0.424258197  0.424258197

VASP's OUTCAR for Ag, relaxed in r2SCAN+rVV10
  FREE ENERGIE OF THE ION-ELECTRON SYSTEM (eV)
  ---------------------------------------------------
  free  energy   TOTEN  =       -18.76404645 eV
  energy  without entropy=      -18.76248357  energy(sigma->0) =      -18.76326501
  in kB      -8.49219    -8.49219    -8.49219    -0.00000     0.00000     0.00000
  external pressure =       -8.49 kB  Pullay stress =        0.00 kB
 VOLUME and BASIS-vectors are now :
 -----------------------------------------------------------------------------
  energy-cutoff  :      600.00
  volume of cell :       16.93
      direct lattice vectors                 reciprocal lattice vectors
    -0.000000000  2.038219312  2.038219312    -0.245312169  0.245312169  0.245312169
     2.038219312  0.000000000  2.038219312     0.245312169 -0.245312169  0.245312169
     2.038219312  2.038219312 -0.000000000     0.245312169  0.245312169 -0.245312169
  length of vectors
     2.882477394  2.882477394  2.882477394     0.424893140  0.424893140  0.424893140

VASP's OUTCAR for NaI, relaxed in r2SCAN+D3(BJ)
  FREE ENERGIE OF THE ION-ELECTRON SYSTEM (eV)
  ---------------------------------------------------
  free  energy   TOTEN  =       -31.33303420 eV
  energy  without entropy=      -31.33303420  energy(sigma->0) =      -31.33303420
 Edisp (eV)   -0.25103
  in kB      -0.17813    -0.17813    -0.17813    -0.00000    -0.00000    -0.00000
  external pressure =       -0.18 kB  Pullay stress =        0.00 kB
 VOLUME and BASIS-vectors are now :
 -----------------------------------------------------------------------------
  energy-cutoff  :      600.00
  volume of cell :       64.83
      direct lattice vectors                 reciprocal lattice vectors
    -0.000000000  3.188435448  3.188435448    -0.156816724  0.156816724  0.156816724
     3.188435448  0.000000000  3.188435448     0.156816724 -0.156816724  0.156816724
     3.188435448  3.188435448  0.000000000     0.156816724  0.156816724 -0.156816724
  length of vectors
     4.509128653  4.509128653  4.509128653     0.271614533  0.271614533  0.271614533

VASP's OUTCAR for NaI, relaxed in r2SCAN+D4
  FREE ENERGIE OF THE ION-ELECTRON SYSTEM (eV)
  ---------------------------------------------------
  free  energy   TOTEN  =       -31.20388041 eV
  energy  without entropy=      -31.20388041  energy(sigma->0) =      -31.20388041
  Edisp (eV):   -0.11843
  in kB      -0.19785    -0.19785    -0.19785     0.00000     0.00000     0.00000
  external pressure =       -0.20 kB  Pullay stress =        0.00 kB
 VOLUME and BASIS-vectors are now :
 -----------------------------------------------------------------------------
  energy-cutoff  :      600.00
  volume of cell :       66.09
      direct lattice vectors                 reciprocal lattice vectors
     0.000000000  3.208971525  3.208971525    -0.155813162  0.155813162  0.155813162
     3.208971525  0.000000000  3.208971525     0.155813162 -0.155813162  0.155813162
     3.208971525  3.208971525  0.000000000     0.155813162  0.155813162 -0.155813162
  length of vectors
     4.538171052  4.538171052  4.538171052     0.269876313  0.269876313  0.269876313

VASP's OUTCAR for NaI, relaxed in r2SCAN+rVV10
  FREE ENERGIE OF THE ION-ELECTRON SYSTEM (eV)
  ---------------------------------------------------
  free  energy   TOTEN  =       -30.58260310 eV
  energy  without entropy=      -30.58260310  energy(sigma->0) =      -30.58260310
  in kB      -0.16446    -0.16446    -0.16446     0.00000     0.00000    -0.00000
  external pressure =       -0.16 kB  Pullay stress =        0.00 kB
 VOLUME and BASIS-vectors are now :
 -----------------------------------------------------------------------------
  energy-cutoff  :      600.00
  volume of cell :       65.22
      direct lattice vectors                 reciprocal lattice vectors
     0.000000000  3.194841118  3.194841118    -0.156502305  0.156502305  0.156502305
     3.194841118  0.000000000  3.194841118     0.156502305 -0.156502305  0.156502305
     3.194841118  3.194841118  0.000000000     0.156502305  0.156502305 -0.156502305
  length of vectors
     4.518187639  4.518187639  4.518187639     0.271069944  0.271069944  0.271069944

VASP's OUTCAR for LiI (Fm-3m), relaxed in r2SCAN+D3(BJ)
  FREE ENERGIE OF THE ION-ELECTRON SYSTEM (eV)
  ---------------------------------------------------
  free  energy   TOTEN  =       -31.69890717 eV
  energy  without entropy=      -31.69890717  energy(sigma->0) =      -31.69890717
 Edisp (eV)   -0.25807
  in kB      -0.53149    -0.53149    -0.53149     0.00000     0.00000     0.00000
  external pressure =       -0.53 kB  Pullay stress =        0.00 kB
 VOLUME and BASIS-vectors are now :
 -----------------------------------------------------------------------------
  energy-cutoff  :      600.00
  volume of cell :       52.72
      direct lattice vectors                 reciprocal lattice vectors
     0.000000000  2.976192437  2.976192437    -0.167999889  0.167999889  0.167999889
     2.976192437 -0.000000000  2.976192437     0.167999889 -0.167999889  0.167999889
     2.976192437  2.976192437 -0.000000000     0.167999889  0.167999889 -0.167999889
  length of vectors
     4.208971708  4.208971708  4.208971708     0.290984344  0.290984344  0.290984344

VASP's OUTCAR for LiI (Fm-3m), relaxed in r2SCAN+D4
  FREE ENERGIE OF THE ION-ELECTRON SYSTEM (eV)
  ---------------------------------------------------
  free  energy   TOTEN  =       -31.57801815 eV
  energy  without entropy=      -31.57801815  energy(sigma->0) =      -31.57801815
  Edisp (eV):   -0.13405
  in kB      -0.47601    -0.47601    -0.47601    -0.00000     0.00000     0.00000
  external pressure =       -0.48 kB  Pullay stress =        0.00 kB
 VOLUME and BASIS-vectors are now :
 -----------------------------------------------------------------------------
  energy-cutoff  :      600.00
  volume of cell :       53.67
      direct lattice vectors                 reciprocal lattice vectors
     0.000000000  2.993842523  2.993842523    -0.167009452  0.167009452  0.167009452
     2.993842523 -0.000000000  2.993842523     0.167009452 -0.167009452  0.167009452
     2.993842523  2.993842523 -0.000000000     0.167009452  0.167009452 -0.167009452
  length of vectors
     4.233932699  4.233932699  4.233932699     0.289268857  0.289268857  0.289268857

VASP's OUTCAR for LiI (Fm-3m), relaxed in r2SCAN+rVV10
  FREE ENERGIE OF THE ION-ELECTRON SYSTEM (eV)
  ---------------------------------------------------
  free  energy   TOTEN  =       -31.14570355 eV
  energy  without entropy=      -31.14570355  energy(sigma->0) =      -31.14570355
  in kB      -0.31479    -0.31479    -0.31479    -0.00000    -0.00000    -0.00000
  external pressure =       -0.31 kB  Pullay stress =        0.00 kB
 VOLUME and BASIS-vectors are now :
 -----------------------------------------------------------------------------
  energy-cutoff  :      600.00
  volume of cell :       53.26
      direct lattice vectors                 reciprocal lattice vectors
     0.000000000  2.986183542  2.986183542    -0.167437799  0.167437799  0.167437799
     2.986183542  0.000000000  2.986183542     0.167437799 -0.167437799  0.167437799
     2.986183542  2.986183542  0.000000000     0.167437799  0.167437799 -0.167437799
  length of vectors
     4.223101265  4.223101265  4.223101265     0.290010775  0.290010775  0.290010775

VASP's OUTCAR for GaAgI4, relaxed in r2SCAN+D3(BJ)
  FREE ENERGIE OF THE ION-ELECTRON SYSTEM (eV)
  ---------------------------------------------------
  free  energy   TOTEN  =      -132.84383800 eV
  energy  without entropy=     -132.84383800  energy(sigma->0) =     -132.84383800
 Edisp (eV)   -0.80515
  in kB      -0.97245    -0.97245    -0.96878    -0.00002    -0.00000     0.00000
  external pressure =       -0.97 kB  Pullay stress =        0.00 kB
 VOLUME and BASIS-vectors are now :
 -----------------------------------------------------------------------------
  energy-cutoff  :      600.00
  volume of cell :      233.62
      direct lattice vectors                 reciprocal lattice vectors
    -6.330464079  0.000000000  0.000000000    -0.157966302  0.000000000 -0.085767874
     0.000000000  6.330464079  0.000000000    -0.000000000  0.157966302 -0.085767874
     3.165232040 -3.165232040 -5.829688603    -0.000000000  0.000000000 -0.171535749
  length of vectors
     6.330464079  6.330464079  7.350010676     0.179748382  0.179748382  0.171535749

VASP's OUTCAR for GaAgI4, relaxed in r2SCAN+D4
  FREE ENERGIE OF THE ION-ELECTRON SYSTEM (eV)
  ---------------------------------------------------
  free  energy   TOTEN  =      -132.72698070 eV
  energy  without entropy=     -132.72698070  energy(sigma->0) =     -132.72698070
  Edisp (eV):   -0.68246
  in kB      -1.01239    -1.01239    -1.04226    -0.00002    -0.00000     0.00000
  external pressure =       -1.02 kB  Pullay stress =        0.00 kB
 VOLUME and BASIS-vectors are now :
 -----------------------------------------------------------------------------
  energy-cutoff  :      600.00
  volume of cell :      235.48
      direct lattice vectors                 reciprocal lattice vectors
    -6.354312545 -0.000000000  0.000000000    -0.157373436  0.000000000 -0.085732277
     0.000000000  6.354312545  0.000000000    -0.000000000  0.157373436 -0.085732277
     3.177156272 -3.177156272 -5.832109162    -0.000000000  0.000000000 -0.171464555
  length of vectors
     6.354312545  6.354312545  7.362210350     0.179210552  0.179210552  0.171464555

VASP's OUTCAR for GaAgI4, relaxed in r2SCAN+rVV10
  FREE ENERGIE OF THE ION-ELECTRON SYSTEM (eV)
  ---------------------------------------------------
  free  energy   TOTEN  =      -129.97689595 eV
  energy  without entropy=     -129.97689595  energy(sigma->0) =     -129.97689595
  in kB      -1.98044    -1.98044    -1.92064     0.00002     0.00000    -0.00000
  external pressure =       -1.96 kB  Pullay stress =        0.00 kB
 VOLUME and BASIS-vectors are now :
 -----------------------------------------------------------------------------
  energy-cutoff  :      600.00
  volume of cell :      232.08
      direct lattice vectors                 reciprocal lattice vectors
    -6.318169556  0.000000000 -0.000000000    -0.158273688  0.000000000 -0.086004828
     0.000000000  6.318169556 -0.000000000     0.000000000  0.158273688 -0.086004828
     3.159084778 -3.159084778 -5.813627132     0.000000000 -0.000000000 -0.172009655
  length of vectors
     6.318169556  6.318169556  7.331977475     0.180131593  0.180131593  0.172009655

VASP's OUTCAR for GaCu5, relaxed in r2SCAN+D3(BJ)
  FREE ENERGIE OF THE ION-ELECTRON SYSTEM (eV)
  ---------------------------------------------------
  free  energy   TOTEN  =       -67.78911893 eV
  energy  without entropy=      -67.77876031  energy(sigma->0) =      -67.78393962
 Edisp (eV)   -1.63189
  in kB      -9.98228    -9.98228   -20.10310     0.00000     0.00000     0.00000
  external pressure =      -13.36 kB  Pullay stress =        0.00 kB
 VOLUME and BASIS-vectors are now :
 -----------------------------------------------------------------------------
  energy-cutoff  :      600.00
  volume of cell :       69.44
      direct lattice vectors                 reciprocal lattice vectors
     0.000000000  0.000000000  4.166406459     0.000000000  0.000000000  0.240014989
     4.386794623  0.000000000  0.000000000     0.227956876  0.131610964  0.000000000
    -2.193397311  3.799075585  0.000000000     0.000000000  0.263221928  0.000000000
  length of vectors
     4.166406459  4.386794623  4.386794623     0.240014989  0.263221928  0.263221928

VASP's OUTCAR for GaCu5, relaxed in r2SCAN+D4
  FREE ENERGIE OF THE ION-ELECTRON SYSTEM (eV)
  ---------------------------------------------------
  free  energy   TOTEN  =       -67.38297216 eV
  energy  without entropy=      -67.37244813  energy(sigma->0) =      -67.37771014
  Edisp (eV):   -1.21238
  in kB     -10.10926   -10.10926   -20.08497     0.00000     0.00000    -0.00000
  external pressure =      -13.43 kB  Pullay stress =        0.00 kB
 VOLUME and BASIS-vectors are now :
 -----------------------------------------------------------------------------
  energy-cutoff  :      600.00
  volume of cell :       70.13
      direct lattice vectors                 reciprocal lattice vectors
     0.000000000  0.000000000  4.181048168    -0.000000000 -0.000000000  0.239174475
     4.400925227 -0.000000000  0.000000000     0.227224947  0.131188384 -0.000000000
    -2.200462614  3.811313047  0.000000000     0.000000000  0.262376768 -0.000000000
  length of vectors
     4.181048168  4.400925227  4.400925227     0.239174475  0.262376768  0.262376768

VASP's OUTCAR for GaCu5, relaxed in r2SCAN+rVV10
  FREE ENERGIE OF THE ION-ELECTRON SYSTEM (eV)
  ---------------------------------------------------
  free  energy   TOTEN  =       -64.19518482 eV
  energy  without entropy=      -64.18458313  energy(sigma->0) =      -64.18988398
  in kB     -13.80530   -13.80530   -22.17704    -0.00000    -0.00000     0.00000
  external pressure =      -16.60 kB  Pullay stress =        0.00 kB
 VOLUME and BASIS-vectors are now :
 -----------------------------------------------------------------------------
  energy-cutoff  :      600.00
  volume of cell :       70.29
      direct lattice vectors                 reciprocal lattice vectors
     0.000000000  0.000000000  4.181058156    -0.000000000 -0.000000000  0.239173904
     4.405883506 -0.000000000  0.000000000     0.226969233  0.131040748 -0.000000000
    -2.202941753  3.815607042  0.000000000     0.000000000  0.262081496 -0.000000000
  length of vectors
     4.181058156  4.405883506  4.405883506     0.239173904  0.262081496  0.262081496

VASP's OUTCAR for CuI, relaxed in r2SCAN+D3(BJ)
  FREE ENERGIE OF THE ION-ELECTRON SYSTEM (eV)
  ---------------------------------------------------
  free  energy   TOTEN  =      -144.63055952 eV
  energy  without entropy=     -144.63055952  energy(sigma->0) =     -144.63055952
 Edisp (eV)   -1.38978
  in kB      -4.79506    -4.79506    -5.36084     0.00000     0.00000     0.00000
  external pressure =       -4.98 kB  Pullay stress =        0.00 kB
 VOLUME and BASIS-vectors are now :
 -----------------------------------------------------------------------------
  energy-cutoff  :      600.00
  volume of cell :      208.91
      direct lattice vectors                 reciprocal lattice vectors
     4.095835380 -0.000000000  0.000000000     0.244150438  0.140960321 -0.000000000
    -2.047917690  3.547097489  0.000000000     0.000000000  0.281920642 -0.000000000
     0.000000000  0.000000000 14.379235087    -0.000000000 -0.000000000  0.069544728
  length of vectors
     4.095835380  4.095835380 14.379235087     0.281920642  0.281920642  0.069544728

VASP's OUTCAR for CuI, relaxed in r2SCAN+D4
  FREE ENERGIE OF THE ION-ELECTRON SYSTEM (eV)
  ---------------------------------------------------
  free  energy   TOTEN  =      -144.33236938 eV
  energy  without entropy=     -144.33236938  energy(sigma->0) =     -144.33236938
  Edisp (eV):   -1.07231
  in kB      -6.16640    -6.16640    -5.64841     0.00000     0.00000    -0.00000
  external pressure =       -5.99 kB  Pullay stress =        0.00 kB
 VOLUME and BASIS-vectors are now :
 -----------------------------------------------------------------------------
  energy-cutoff  :      600.00
  volume of cell :      212.48
      direct lattice vectors                 reciprocal lattice vectors
     4.112852163 -0.000000000  0.000000000     0.243140274  0.140377102 -0.000000000
    -2.056426082  3.561834455  0.000000000     0.000000000  0.280754205 -0.000000000
     0.000000000  0.000000000 14.504321929    -0.000000000 -0.000000000  0.068944967
  length of vectors
     4.112852163  4.112852163 14.504321929     0.280754205  0.280754205  0.068944967

VASP's OUTCAR for CuI, relaxed in r2SCAN+rVV10
  FREE ENERGIE OF THE ION-ELECTRON SYSTEM (eV)
  ---------------------------------------------------
  free  energy   TOTEN  =      -140.98558352 eV
  energy  without entropy=     -140.98558352  energy(sigma->0) =     -140.98558352
  in kB      -4.91126    -4.91126    -4.36967     0.00000     0.00000    -0.00000
  external pressure =       -4.73 kB  Pullay stress =        0.00 kB
 VOLUME and BASIS-vectors are now :
 -----------------------------------------------------------------------------
  energy-cutoff  :      600.00
  volume of cell :      210.11
      direct lattice vectors                 reciprocal lattice vectors
     4.102008624  0.000000000  0.000000000     0.243783008  0.140748185 -0.000000000
    -2.051004312  3.552443675  0.000000000    -0.000000000  0.281496370  0.000000000
     0.000000000  0.000000000 14.418613822     0.000000000 -0.000000000  0.069354795
  length of vectors
     4.102008624  4.102008624 14.418613822     0.281496370  0.281496370  0.069354795

VASP's OUTCAR for AgI, relaxed in r2SCAN+D3(BJ)
  FREE ENERGIE OF THE ION-ELECTRON SYSTEM (eV)
  ---------------------------------------------------
  free  energy   TOTEN  =       -44.75249820 eV
  energy  without entropy=      -44.75249820  energy(sigma->0) =      -44.75249820
 Edisp (eV)   -0.31348
  in kB      -3.16479    -3.16479    -3.16479    -0.00000     0.00000     0.00000
  external pressure =       -3.16 kB  Pullay stress =        0.00 kB
 VOLUME and BASIS-vectors are now :
 -----------------------------------------------------------------------------
  energy-cutoff  :      600.00
  volume of cell :       69.48
      direct lattice vectors                 reciprocal lattice vectors
    -0.000000000  3.262895460  3.262895460    -0.153238130  0.153238130  0.153238130
     3.262895460 -0.000000000  3.262895460     0.153238130 -0.153238130  0.153238130
     3.262895460  3.262895460 -0.000000000     0.153238130  0.153238130 -0.153238130
  length of vectors
     4.614431012  4.614431012  4.614431012     0.265416228  0.265416228  0.265416228

VASP's OUTCAR for AgI, relaxed in r2SCAN+D4
  FREE ENERGIE OF THE ION-ELECTRON SYSTEM (eV)
  ---------------------------------------------------
  free  energy   TOTEN  =       -44.69035700 eV
  energy  without entropy=      -44.69035700  energy(sigma->0) =      -44.69035700
  Edisp (eV):   -0.24964
  in kB      -3.08530    -3.08530    -3.08530     0.00000     0.00000    -0.00000
  external pressure =       -3.09 kB  Pullay stress =        0.00 kB
 VOLUME and BASIS-vectors are now :
 -----------------------------------------------------------------------------
  energy-cutoff  :      600.00
  volume of cell :       69.90
      direct lattice vectors                 reciprocal lattice vectors
     0.000000000  3.269489127  3.269489127    -0.152929091  0.152929091  0.152929091
     3.269489127 -0.000000000  3.269489127     0.152929091 -0.152929091  0.152929091
     3.269489127  3.269489127 -0.000000000     0.152929091  0.152929091 -0.152929091
  length of vectors
     4.623755865  4.623755865  4.623755865     0.264880955  0.264880955  0.264880955

VASP's OUTCAR for AgI, relaxed in r2SCAN+rVV10
  FREE ENERGIE OF THE ION-ELECTRON SYSTEM (eV)
  ---------------------------------------------------
  free  energy   TOTEN  =       -43.59873581 eV
  energy  without entropy=      -43.59873581  energy(sigma->0) =      -43.59873581
  in kB      -3.73335    -3.73335    -3.73335    -0.00000     0.00000     0.00000
  external pressure =       -3.73 kB  Pullay stress =        0.00 kB
 VOLUME and BASIS-vectors are now :
 -----------------------------------------------------------------------------
  energy-cutoff  :      600.00
  volume of cell :       69.58
      direct lattice vectors                 reciprocal lattice vectors
    -0.000000000  3.264519333  3.264519333    -0.153161905  0.153161905  0.153161905
     3.264519333  0.000000000  3.264519333     0.153161905 -0.153161905  0.153161905
     3.264519333  3.264519333  0.000000000     0.153161905  0.153161905 -0.153161905
  length of vectors
     4.616727516  4.616727516  4.616727516     0.265284201  0.265284201  0.265284201

VASP's OUTCAR for NaGaI4, relaxed in r2SCAN+D3(BJ)
  FREE ENERGIE OF THE ION-ELECTRON SYSTEM (eV)
  ---------------------------------------------------
  free  energy   TOTEN  =      -477.36131862 eV
  energy  without entropy=     -477.36131862  energy(sigma->0) =     -477.36131862
 Edisp (eV)   -2.84297
  in kB      -0.82786    -1.81372    -0.56539     0.00000    -0.00000     0.00000
  external pressure =       -1.07 kB  Pullay stress =        0.00 kB
 VOLUME and BASIS-vectors are now :
 -----------------------------------------------------------------------------
  energy-cutoff  :      600.00
  volume of cell :      958.29
      direct lattice vectors                 reciprocal lattice vectors
     0.000000000  0.000000000 -7.986581306    -0.000000000 -0.000000000 -0.125210019
     0.000000000 -8.136919889  0.000000000    -0.000000000 -0.122896626 -0.000000000
   -14.746109525  0.000000000  0.000000000    -0.067814497 -0.000000000 -0.000000000
  length of vectors
     7.986581306  8.136919889 14.746109525     0.125210019  0.122896626  0.067814497

VASP's OUTCAR for NaGaI4, relaxed in r2SCAN+D4
  FREE ENERGIE OF THE ION-ELECTRON SYSTEM (eV)
  ---------------------------------------------------
  free  energy   TOTEN  =      -476.65629764 eV
  energy  without entropy=     -476.65629764  energy(sigma->0) =     -476.65629764
  Edisp (eV):   -2.10389
  in kB      -0.85870    -1.75507    -0.59899     0.00000     0.00000     0.00000
  external pressure =       -1.07 kB  Pullay stress =        0.00 kB
 VOLUME and BASIS-vectors are now :
 -----------------------------------------------------------------------------
  energy-cutoff  :      600.00
  volume of cell :      972.56
      direct lattice vectors                 reciprocal lattice vectors
     0.000000000  0.000000000 -8.038274904     0.000000000  0.000000000 -0.124404802
     0.000000000 -8.170342351  0.000000000     0.000000000 -0.122393892  0.000000000
   -14.808567071  0.000000000  0.000000000    -0.067528478  0.000000000  0.000000000
  length of vectors
     8.038274904  8.170342351 14.808567071     0.124404802  0.122393892  0.067528478

VASP's OUTCAR for NaGaI4, relaxed in r2SCAN+rVV10
  FREE ENERGIE OF THE ION-ELECTRON SYSTEM (eV)
  ---------------------------------------------------
  free  energy   TOTEN  =      -467.47448418 eV
  energy  without entropy=     -467.47448418  energy(sigma->0) =     -467.47448418
  in kB      -0.81965    -1.66558    -0.88630     0.00000     0.00000     0.00000
  external pressure =       -1.12 kB  Pullay stress =        0.00 kB
 VOLUME and BASIS-vectors are now :
 -----------------------------------------------------------------------------
  energy-cutoff  :      600.00
  volume of cell :      953.00
      direct lattice vectors                 reciprocal lattice vectors
     0.000000000  0.000000000 -7.983612789    -0.000000000 -0.000000000 -0.125256576
     0.000000000 -8.108073055  0.000000000    -0.000000000 -0.123333867 -0.000000000
   -14.722370464  0.000000000  0.000000000    -0.067923844 -0.000000000 -0.000000000
  length of vectors
     7.983612789  8.108073055 14.722370464     0.125256576  0.123333867  0.067923844

VASP's OUTCAR for GaCu4, relaxed in r2SCAN+D3(BJ)
  FREE ENERGIE OF THE ION-ELECTRON SYSTEM (eV)
  ---------------------------------------------------
  free  energy   TOTEN  =      -226.52756944 eV
  energy  without entropy=     -226.49740414  energy(sigma->0) =     -226.51248679
 Edisp (eV)   -5.35298
  in kB     -24.99469   -16.27748    -6.45752     0.00000     0.00000     0.00000
  external pressure =      -15.91 kB  Pullay stress =        0.00 kB
 VOLUME and BASIS-vectors are now :
 -----------------------------------------------------------------------------
  energy-cutoff  :      600.00
  volume of cell :      233.82
      direct lattice vectors                 reciprocal lattice vectors
     0.000000000 -4.161269750  0.000000000    -0.000000000 -0.240311266 -0.000000000
    -4.454628927  0.000000000  0.000000000    -0.224485589 -0.000000000 -0.000000000
     0.000000000  0.000000000-12.613952902    -0.000000000 -0.000000000 -0.079277290
  length of vectors
     4.161269750  4.454628927 12.613952902     0.240311266  0.224485589  0.079277290

VASP's OUTCAR for GaCu4, relaxed in r2SCAN+D4
  FREE ENERGIE OF THE ION-ELECTRON SYSTEM (eV)
  ---------------------------------------------------
  free  energy   TOTEN  =      -225.26595155 eV
  energy  without entropy=     -225.23837050  energy(sigma->0) =     -225.25216103
  Edisp (eV):   -4.04246
  in kB     -16.53900   -17.10581   -15.59462     0.00000     0.00000     0.00000
  external pressure =      -16.41 kB  Pullay stress =        0.00 kB
 VOLUME and BASIS-vectors are now :
 -----------------------------------------------------------------------------
  energy-cutoff  :      600.00
  volume of cell :      235.63
      direct lattice vectors                 reciprocal lattice vectors
     0.000000000 -4.174158873  0.000000000    -0.000000000 -0.239569224 -0.000000000
    -4.417570757  0.000000000  0.000000000    -0.226368757 -0.000000000 -0.000000000
     0.000000000  0.000000000-12.778506896    -0.000000000 -0.000000000 -0.078256404
  length of vectors
     4.174158873  4.417570757 12.778506896     0.239569224  0.226368757  0.078256404

VASP's OUTCAR for GaCu4, relaxed in r2SCAN+rVV10
  FREE ENERGIE OF THE ION-ELECTRON SYSTEM (eV)
  ---------------------------------------------------
  free  energy   TOTEN  =      -214.53854141 eV
  energy  without entropy=     -214.50815099  energy(sigma->0) =     -214.52334620
  in kB     -25.70778   -17.53500    -7.69306     0.00000     0.00000     0.00000
  external pressure =      -16.98 kB  Pullay stress =        0.00 kB
 VOLUME and BASIS-vectors are now :
 -----------------------------------------------------------------------------
  energy-cutoff  :      600.00
  volume of cell :      236.72
      direct lattice vectors                 reciprocal lattice vectors
     0.000000000 -4.178602336  0.000000000    -0.000000000 -0.239314469 -0.000000000
    -4.474245512  0.000000000  0.000000000    -0.223501370 -0.000000000 -0.000000000
     0.000000000  0.000000000-12.661711754    -0.000000000 -0.000000000 -0.078978263
  length of vectors
     4.178602336  4.474245512 12.661711754     0.239314469  0.223501370  0.078978263

VASP's OUTCAR for GaI3 gas, relaxed in r2SCAN+D3(BJ)
  FREE ENERGIE OF THE ION-ELECTRON SYSTEM (eV)
  ---------------------------------------------------
  free  energy   TOTEN  =       -86.90392346 eV
  energy  without entropy=      -86.90392346  energy(sigma->0) =      -86.90392346
 Edisp (eV)   -0.05568
  in kB      -0.06746    -0.07033    -0.06946    -0.00117     0.00009     0.00030
  external pressure =       -0.07 kB  Pullay stress =        0.00 kB
 VOLUME and BASIS-vectors are now :
 -----------------------------------------------------------------------------
  energy-cutoff  :      600.00
  volume of cell :     3093.93
      direct lattice vectors                 reciprocal lattice vectors
    14.079790000  0.000000000  0.000000000     0.071023787 -0.000000000 -0.000000000
     0.000000000 14.524690000 -0.000000000     0.000000000  0.068848285  0.000000000
     0.000000000 -0.000000000 15.128920000     0.000000000  0.000000000  0.066098571
  length of vectors
    14.079790000 14.524690000 15.128920000     0.071023787  0.068848285  0.066098571

VASP's OUTCAR for GaI3 gas, relaxed in r2SCAN+D4
  FREE ENERGIE OF THE ION-ELECTRON SYSTEM (eV)
  ---------------------------------------------------
  free  energy   TOTEN  =       -86.89729981 eV
  energy  without entropy=      -86.89729981  energy(sigma->0) =      -86.89729981
  Edisp (eV):   -0.04905
  in kB      -0.06736    -0.07029    -0.06962    -0.00109     0.00008     0.00031
  external pressure =       -0.07 kB  Pullay stress =        0.00 kB
 VOLUME and BASIS-vectors are now :
 -----------------------------------------------------------------------------
  energy-cutoff  :      600.00
  volume of cell :     3093.93
      direct lattice vectors                 reciprocal lattice vectors
    14.079790000 -0.000000000 -0.000000000     0.071023787 -0.000000000 -0.000000000
     0.000000000 14.524690000 -0.000000000     0.000000000  0.068848285  0.000000000
     0.000000000 -0.000000000 15.128920000     0.000000000  0.000000000  0.066098571
  length of vectors
    14.079790000 14.524690000 15.128920000     0.071023787  0.068848285  0.066098571

VASP's OUTCAR for GaI3 gas, relaxed in r2SCAN+rVV10
  FREE ENERGIE OF THE ION-ELECTRON SYSTEM (eV)
  ---------------------------------------------------
  free  energy   TOTEN  =       -85.14285254 eV
  energy  without entropy=      -85.14285254  energy(sigma->0) =      -85.14285254
  in kB      -0.06387    -0.06565    -0.06743     0.00252    -0.00129    -0.00064
  external pressure =       -0.07 kB  Pullay stress =        0.00 kB
 VOLUME and BASIS-vectors are now :
 -----------------------------------------------------------------------------
  energy-cutoff  :      600.00
  volume of cell :     3093.93
      direct lattice vectors                 reciprocal lattice vectors
    14.079790000  0.000000000  0.000000000     0.071023787 -0.000000000 -0.000000000
     0.000000000 14.524690000 -0.000000000    -0.000000000  0.068848285  0.000000000
     0.000000000 -0.000000000 15.128920000    -0.000000000  0.000000000  0.066098571
  length of vectors
    14.079790000 14.524690000 15.128920000     0.071023787  0.068848285  0.066098571

VASP's OUTCAR for Na3LiI4, relaxed in r2SCAN+D3(BJ)
  FREE ENERGIE OF THE ION-ELECTRON SYSTEM (eV)
  ---------------------------------------------------
  free  energy   TOTEN  =      -125.63177059 eV
  energy  without entropy=     -125.63177059  energy(sigma->0) =     -125.63177059
 Edisp (eV)   -1.00758
  in kB      -0.03334     0.01718    -0.40352    -0.00000     0.00000     0.00000
  external pressure =       -0.14 kB  Pullay stress =        0.00 kB
 VOLUME and BASIS-vectors are now :
 -----------------------------------------------------------------------------
  energy-cutoff  :      600.00
  volume of cell :      247.60
      direct lattice vectors                 reciprocal lattice vectors
     0.000000000  0.000000000  4.437434806     0.000000000  0.000000000  0.225355423
     4.446200863 -6.274711773  0.000000000     0.112455558 -0.079684935  0.000000000
     4.446200863  6.274711773  0.000000000     0.112455558  0.079684935  0.000000000
  length of vectors
     4.437434806  7.690299730  7.690299730     0.225355423  0.137825765  0.137825765

VASP's OUTCAR for Na3LiI4, relaxed in r2SCAN+D4
  FREE ENERGIE OF THE ION-ELECTRON SYSTEM (eV)
  ---------------------------------------------------
  free  energy   TOTEN  =      -125.12394944 eV
  energy  without entropy=     -125.12394944  energy(sigma->0) =     -125.12394944
  Edisp (eV):   -0.48666
  in kB      -0.04484     0.03240    -0.32238     0.00000     0.00000     0.00000
  external pressure =       -0.11 kB  Pullay stress =        0.00 kB
 VOLUME and BASIS-vectors are now :
 -----------------------------------------------------------------------------
  energy-cutoff  :      600.00
  volume of cell :      252.19
      direct lattice vectors                 reciprocal lattice vectors
     0.000000000  0.000000000  4.467576992    -0.000000000  0.000000000  0.223834979
     4.471096169 -6.312596005  0.000000000     0.111829400 -0.079206716  0.000000000
     4.471096169  6.312596005  0.000000000     0.111829400  0.079206716 -0.000000000
  length of vectors
     4.467576992  7.735604002  7.735604002     0.223834979  0.137038383  0.137038383

VASP's OUTCAR for Na3LiI4, relaxed in r2SCAN+rVV10
  FREE ENERGIE OF THE ION-ELECTRON SYSTEM (eV)
  ---------------------------------------------------
  free  energy   TOTEN  =      -122.83006244 eV
  energy  without entropy=     -122.83006244  energy(sigma->0) =     -122.83006244
  in kB       0.07040    -0.04136    -0.45975    -0.00000     0.00000     0.00000
  external pressure =       -0.14 kB  Pullay stress =        0.00 kB
 VOLUME and BASIS-vectors are now :
 -----------------------------------------------------------------------------
  energy-cutoff  :      600.00
  volume of cell :      249.36
      direct lattice vectors                 reciprocal lattice vectors
     0.000000000  0.000000000  4.451952519    -0.000000000  0.000000000  0.224620545
     4.452754928 -6.289576552  0.000000000     0.112290033 -0.079496608  0.000000000
     4.452754928  6.289576552  0.000000000     0.112290033  0.079496608 -0.000000000
  length of vectors
     4.451952519  7.706218246  7.706218246     0.224620545  0.137581838  0.137581838
